# A search under pressure: Na5SbO

DFT here is VASP in r²SCAN+rVV10.

S1 at 1.5 GPa, as DFT relaxed it:
Pnma; a 5.793, b 6.233, c 15.676, α 90.0, β 90.0, γ 90.0
Na 8d 0.017 0.024 0.757
Na 8d 0.806 0.005 0.924
Na 4c 0.101 0.750 0.404
Sb 4c 0.787 0.750 0.599
O 4c 0.245 0.250 0.680
Na has 4 Sb/O at 2.26–3.55 Å.

VASP's OSZICAR for S1 at 1.5 GPa, and the stress from its OUTCAR, to which the script adds a correction for the finite basis (the Pulay stress):
       N       E                     dE             d eps       ncg     rms          rms(c)
DAV:   1    -0.215928177516E+03   -0.21593E+03   -0.54549E+00  8160   0.140E+01    0.282E+00
DAV:   2    -0.215644897243E+03    0.28328E+00   -0.68531E-01  9285   0.817E+00    0.801E-01
DAV:   3    -0.215643228492E+03    0.16688E-02   -0.19187E-01  9090   0.192E+00    0.621E-01
DAV:   4    -0.215647270724E+03   -0.40422E-02   -0.73927E-02  8985   0.195E+00    0.611E-01
DAV:   5    -0.215635438864E+03    0.11832E-01   -0.31009E-02  9105   0.994E-01    0.677E-02
DAV:   6    -0.215635715944E+03   -0.27708E-03   -0.77279E-03  9420   0.349E-01    0.114E-01
DAV:   7    -0.215635079874E+03    0.63607E-03   -0.56321E-04  6525   0.150E-01    0.367E-02
DAV:   8    -0.215635005123E+03    0.74750E-04   -0.22529E-04  6510   0.935E-02    0.458E-03
DAV:   9    -0.215634959854E+03    0.45269E-04   -0.16385E-05  4110   0.381E-02    0.497E-03
DAV:  10    -0.215634894712E+03    0.65143E-04   -0.48807E-06  3510   0.505E-02    0.446E-03
DAV:  11    -0.215634895710E+03   -0.99894E-06   -0.28175E-06  3510   0.319E-02
   1 F= -.21563490E+03 E0= -.21563490E+03  d E =-.517557E-25
  in kB      11.94897    15.20648    16.25499     0.00000     0.00000     0.00000
  external pressure =       14.47 kB  Pullay stress =        0.00 kB

S2 at 1.5 GPa, as DFT relaxed it:
C2/m; a 15.721, b 6.249, c 5.778, α 90.0, β 90.9, γ 90.0
Na 4i 0.843 0.500 0.606
Na 8j 0.672 0.756 0.808
Na 4h 0.000 0.736 0.500
Na 4g 0.000 0.283 0.000
Sb 4i 0.849 0.000 0.722
O 4i 0.570 0.000 0.738
Na has 4 Sb/O at 2.25–3.54 Å.

VASP's OSZICAR for S2 at 1.5 GPa, and the stress from its OUTCAR, to which the script adds a correction for the finite basis (the Pulay stress):
       N       E                     dE             d eps       ncg     rms          rms(c)
DAV:   1    -0.107994593416E+03   -0.10799E+03   -0.29707E+00  6304   0.141E+01    0.232E+00
DAV:   2    -0.107810283660E+03    0.18431E+00   -0.43597E-01  6824   0.770E+00    0.590E-01
DAV:   3    -0.107811430068E+03   -0.11464E-02   -0.10294E-01  6568   0.182E+00    0.449E-01
DAV:   4    -0.107810682119E+03    0.74795E-03   -0.25867E-02  6288   0.171E+00    0.322E-01
DAV:   5    -0.107807301834E+03    0.33803E-02   -0.12827E-02  6584   0.918E-01    0.104E-01
DAV:   6    -0.107807077571E+03    0.22426E-03   -0.18157E-03  6720   0.347E-01    0.526E-02
DAV:   7    -0.107806865840E+03    0.21173E-03   -0.44069E-04  5592   0.124E-01    0.876E-03
DAV:   8    -0.107806821844E+03    0.43996E-04   -0.27951E-05  4168   0.548E-02    0.835E-03
DAV:   9    -0.107806812729E+03    0.91146E-05   -0.22062E-06  2864   0.354E-02    0.664E-03
DAV:  10    -0.107806799032E+03    0.13697E-04   -0.17676E-06  2720   0.374E-02    0.431E-03
DAV:  11    -0.107806794279E+03    0.47531E-05   -0.15930E-06  2608   0.319E-02    0.256E-03
DAV:  12    -0.107806793274E+03    0.10050E-05   -0.14951E-06  2504   0.357E-02
   1 F= -.10780679E+03 E0= -.10780679E+03  d E =-.348714E-21
  in kB      14.65272    14.47745    14.01972     0.00000    -0.00000     0.06084
  external pressure =       14.38 kB  Pullay stress =        0.00 kB

S3 at 1.5 GPa, as DFT relaxed it:
C2/m; a 31.808, b 6.197, c 5.828, α 90.0, β 99.4, γ 90.0
Na 8j 0.914 0.745 0.222
Na 8j 0.748 0.259 0.725
Na 4g 0.000 0.264 0.000
Na 8j 0.663 0.744 0.465
Na 4h 0.000 0.283 0.500
Na 4i 0.673 0.500 0.066
Na 4i 0.922 0.500 0.820
Sb 4i 0.826 0.500 0.050
Sb 4i 0.575 0.500 0.298
O 4i 0.785 0.000 0.558
O 4i 0.535 0.000 0.797
Na has 4 Sb/O at 2.25–3.59 Å.

VASP's OSZICAR for S3 at 1.5 GPa, and the stress from its OUTCAR, to which the script adds a correction for the finite basis (the Pulay stress):
       N       E                     dE             d eps       ncg     rms          rms(c)
DAV:   1    -0.215806638876E+03   -0.21581E+03   -0.53636E+00  7605   0.139E+01    0.253E+00
DAV:   2    -0.215572211567E+03    0.23443E+00   -0.55142E-01  8955   0.751E+00    0.794E-01
DAV:   3    -0.215565734951E+03    0.64766E-02   -0.15543E-01  8310   0.179E+00    0.590E-01
DAV:   4    -0.215572333529E+03   -0.65986E-02   -0.81264E-02  8595   0.207E+00    0.676E-01
DAV:   5    -0.215558742161E+03    0.13591E-01   -0.34440E-02  8355   0.102E+00    0.713E-02
DAV:   6    -0.215559028039E+03   -0.28588E-03   -0.89871E-03  8715   0.384E-01    0.105E-01
DAV:   7    -0.215558494324E+03    0.53372E-03   -0.43929E-04  6465   0.137E-01    0.506E-02
DAV:   8    -0.215558321722E+03    0.17260E-03   -0.25053E-04  6525   0.960E-02    0.687E-03
DAV:   9    -0.215558257813E+03    0.63909E-04   -0.18171E-05  4335   0.374E-02    0.617E-03
DAV:  10    -0.215558205309E+03    0.52504E-04   -0.41789E-06  3315   0.432E-02    0.521E-03
DAV:  11    -0.215558202349E+03    0.29604E-05   -0.23731E-06  3315   0.336E-02
   1 F= -.21555820E+03 E0= -.21555820E+03  d E =-.135777E-13
  in kB      16.47162    15.05257    12.39172     0.00000     0.00000     0.62626
  external pressure =       14.64 kB  Pullay stress =        0.00 kB

Na3Sb at 1.5 GPa, as DFT relaxed it:
Fm-3m; a 7.283, b 7.283, c 7.283, α 90.0, β 90.0, γ 90.0
Na 8c 0.250 0.750 0.750
Na 4b 0.500 0.000 0.000
Sb 4a 0.000 0.000 0.000
Na has 4 or 6 Sb at 3.15–3.64 Å.

VASP's OSZICAR for Na3Sb at 1.5 GPa, and the stress from its OUTCAR, to which the script adds a correction for the finite basis (the Pulay stress):
       N       E                     dE             d eps       ncg     rms          rms(c)
DAV:   1    -0.373708878295E+02   -0.37371E+02   -0.94541E-01  1376   0.141E+01    0.553E-01
DAV:   2    -0.373644125962E+02    0.64752E-02   -0.63857E-02  1712   0.439E+00    0.269E-01
DAV:   3    -0.373629151486E+02    0.14974E-02   -0.12722E-02  1472   0.152E+00    0.890E-02
DAV:   4    -0.373628702101E+02    0.44939E-04   -0.73799E-04  1432   0.697E-01    0.524E-02
DAV:   5    -0.373626948508E+02    0.17536E-03   -0.35894E-04  1600   0.324E-01    0.203E-02
DAV:   6    -0.373627114529E+02   -0.16602E-04   -0.33242E-05  1640   0.117E-01    0.705E-03
DAV:   7    -0.373626984146E+02    0.13038E-04   -0.58317E-06  1184   0.374E-02    0.291E-03
DAV:   8    -0.373627064793E+02   -0.80647E-05   -0.35091E-07   704   0.123E-02    0.667E-04
DAV:   9    -0.373627031255E+02    0.33538E-05   -0.65607E-08   696   0.724E-03    0.189E-04
DAV:  10    -0.373627036821E+02   -0.55663E-06   -0.51895E-08   688   0.726E-03
   1 F= -.37362704E+02 E0= -.37362704E+02  d E =-.183152E-22
  in kB      14.65599    14.65599    14.65599     0.00000     0.00000     0.00000
  external pressure =       14.66 kB  Pullay stress =        0.00 kB

Na2O at 1.5 GPa, as DFT relaxed it:
Fm-3m; a 5.418, b 5.418, c 5.418, α 90.0, β 90.0, γ 90.0
Na 8c 0.250 0.750 0.750
O 4a 0.000 0.000 0.000
Na has 4 O at 2.35 Å.

VASP's OSZICAR for Na2O at 1.5 GPa, and the stress from its OUTCAR, to which the script adds a correction for the finite basis (the Pulay stress):
       N       E                     dE             d eps       ncg     rms          rms(c)
DAV:   1    -0.165833802035E+02   -0.16583E+02   -0.10890E+00  1504   0.502E+00    0.117E+00
DAV:   2    -0.165446788655E+02    0.38701E-01   -0.27521E-01  1920   0.236E+00    0.488E-01
DAV:   3    -0.165419241730E+02    0.27547E-02   -0.87253E-03  1504   0.647E-01    0.203E-01
DAV:   4    -0.165408701527E+02    0.10540E-02   -0.17755E-03  1728   0.404E-01    0.234E-02
DAV:   5    -0.165408301209E+02    0.40032E-04   -0.12377E-04  1632   0.106E-01    0.128E-02
DAV:   6    -0.165407896611E+02    0.40460E-04   -0.20370E-05  1664   0.340E-02    0.661E-03
DAV:   7    -0.165407905515E+02   -0.89048E-06   -0.15956E-06  1648   0.871E-03
   1 F= -.16540791E+02 E0= -.16540791E+02  d E =-.212780E-11
  in kB      14.69752    14.69752    14.69752     0.00000    -0.00000    -0.00000
  external pressure =       14.70 kB  Pullay stress =        0.00 kB
